# Charges and bonding: Zn3Ag2As2O9, polymorph S17

Calculated with VASP (r²SCAN+rVV10, r²SCAN and HSE06).

The nominal charges in Zn3Ag2As2O9 are Zn +2, Ag +1, As +5 and O -2.

Charges and bonding of Zn3Ag2As2O9 in polymorph S17
Structure: S17 (P1), 64 atoms
Method: Bader basins of the density in r²SCAN with rVV10, by critic2

Bader charges (e) and basin volumes (Å³), as each element's mean (± is the change with lighter settings and to HSE06, and at least 0.01)
Zn: +1.35 ± 0.01, nominal charge +2, volume 9.6, sites from +1.33 to +1.36
Ag: +0.69 ± 0.01, nominal charge +1, volume 18.6, sites from +0.65 to +0.72
As: +2.79 ± 0.06, nominal charge +5, volume 7.7, sites from +2.78 to +2.82
O: -1.22 ± 0.02, nominal charge -2, volume 13.2, sites from -1.26 to -1.18
Nominal charges are assumed with the formula, for every polymorph alike, and need not be this structure's oxidation states

Hirshfeld charges (e), as each element's mean
Zn +0.38, Ag +0.29, As +0.66, O -0.34

Least density on the line between neighbours (e/Å³), as a mean, with their mean distance and the ELF there
As–O: 1.35 at 1.70 Å, ELF 0.74
Zn–O: 0.51 at 2.04 Å, ELF 0.17
Ag–O: 0.30 at 2.39 Å, ELF 0.09
Ag–Ag: 0.23 at 2.77 Å, ELF 0.10
Zn–Ag: 0.14 at 2.91 Å, ELF 0.09
Zn–Zn: 0.14 at 2.86 Å, ELF 0.07

Range of the smooth density's electrostatic energy at the nuclei, among each element's sites (eV; not core levels: no exchange, correlation or one-centre terms)
Zn 0.50, Ag 0.62, As 0.35, O 1.62

Wall time and hardware
Rough PBE steps, only to start the orbitals (for the charges), in VASP at 600 eV, 64 atoms of S17 (P1), 8 k-points, 376 bands: 792 s on 16 CPU cores (AMD EPYC)
r²SCAN+rVV10, self-consistent (for the charges), in VASP at 600 eV, 64 atoms of S17 (P1), 8 k-points, 376 bands: 1134 s on 16 CPU cores (AMD EPYC)
r²SCAN+rVV10, ELF of converged orbitals (for the charges), in VASP at 600 eV, 64 atoms of S17 (P1), 8 k-points, 376 bands: 26 s on 16 CPU cores (AMD EPYC)
Rough PBE steps, only to start the orbitals (for the charges' error bars), in VASP at 500 eV, 64 atoms of S17 (P1), 1 k-point, 376 bands: 86 s on 16 CPU cores (Intel(R) Xeon(R) Processor)
r²SCAN, self-consistent (for the charges' error bars), in VASP at 500 eV, 64 atoms of S17 (P1), 1 k-point, 376 bands: 98 s on 16 CPU cores (Intel(R) Xeon(R) Processor)
HSE06, self-consistent from converged r²SCAN orbitals (for the charges' error bars), in VASP at 500 eV, 64 atoms of S17 (P1), 1 k-point, 336 bands: 648 s on 16 CPU cores (Intel(R) Xeon(R) Processor)
Bader basins in critic2, 64 atoms of S17 (P1), grid 144×180×180: 28.2 s with 16 CPU threads (AMD EPYC)
Hirshfeld charges in critic2, 64 atoms of S17 (P1), grid 144×180×180: 34.6 s with 16 CPU threads (AMD EPYC)
